# Phonons of F1-1 in DFT: K2Na2Ca10Ag3HgCl28

Calculated with VASP (r²SCAN+rVV10) and phonopy.

## The displacements

| Run | Atom | Displacement (Å) | Energy above the undisplaced cell (meV) | Restoring force over displacement (eV/Å²) | Electronic steps |
| --- | --- | --- | --- | --- | --- |
| 1 | Na 1 | 0.0200 −0.0000 0.0000 | 0.41 | 2.262 | 22 |
| 2 | Na 1 | −0.0033 0.0197 0.0000 | 0.48 | 2.355 | 22 |
| 3 | Na 1 | −0.0018 −0.0061 0.0190 | 0.55 | 3.103 | 22 |
| 4 | Na 2 | 0.0200 −0.0000 0.0000 | 0.21 | 1.546 | 22 |
| 5 | Na 2 | −0.0033 0.0197 0.0000 | 0.45 | 2.344 | 22 |
| 6 | Na 2 | −0.0018 −0.0061 0.0190 | 0.22 | 1.036 | 22 |
| 7 | Cl 3 | 0.0200 −0.0000 0.0000 | 0.79 | 3.994 | 22 |
| 8 | Cl 3 | −0.0033 0.0197 0.0000 | 0.80 | 3.809 | 22 |
| 9 | Cl 3 | −0.0018 −0.0061 0.0190 | 0.60 | 2.810 | 22 |
| 10 | Cl 4 | 0.0200 −0.0000 0.0000 | 0.89 | 2.203 | 24 |
| 11 | Cl 4 | −0.0033 0.0197 0.0000 | 0.20 | 1.858 | 22 |
| 12 | Cl 4 | −0.0018 −0.0061 0.0190 | 1.04 | 4.890 | 24 |
| 13 | Cl 5 | 0.0200 −0.0000 0.0000 | 0.76 | 3.751 | 22 |
| 14 | Cl 5 | −0.0033 0.0197 0.0000 | 0.80 | 4.346 | 22 |
| 15 | Cl 5 | −0.0018 −0.0061 0.0190 | 0.61 | 3.037 | 22 |
| 16 | Cl 6 | 0.0200 −0.0000 0.0000 | 0.49 | 2.590 | 22 |
| 17 | Cl 6 | −0.0033 0.0197 0.0000 | 0.79 | 4.462 | 22 |
| 18 | Cl 6 | −0.0018 −0.0061 0.0190 | 0.76 | 3.093 | 22 |
| 19 | Cl 7 | 0.0200 −0.0000 0.0000 | 0.32 | 2.329 | 22 |
| 20 | Cl 7 | −0.0033 0.0197 0.0000 | 0.64 | 2.243 | 22 |
| 21 | Cl 7 | −0.0018 −0.0061 0.0190 | 1.04 | 5.598 | 22 |
| 22 | Cl 8 | 0.0200 −0.0000 0.0000 | 0.69 | 3.665 | 22 |
| 23 | Cl 8 | −0.0033 0.0197 0.0000 | 0.70 | 3.065 | 22 |
| 24 | Cl 8 | −0.0018 −0.0061 0.0190 | 0.80 | 3.867 | 22 |
| 25 | Cl 9 | 0.0200 −0.0000 0.0000 | 0.41 | 2.082 | 22 |
| 26 | Cl 9 | −0.0033 0.0197 0.0000 | 1.16 | 5.843 | 22 |
| 27 | Cl 9 | −0.0018 −0.0061 0.0190 | 0.21 | 1.129 | 22 |
| 28 | Cl 10 | 0.0200 −0.0000 0.0000 | 0.74 | 3.564 | 22 |
| 29 | Cl 10 | −0.0033 0.0197 0.0000 | 0.88 | 4.177 | 22 |
| 30 | Cl 10 | −0.0018 −0.0061 0.0190 | 0.64 | 3.044 | 22 |
| 31 | Cl 11 | 0.0200 −0.0000 0.0000 | 0.64 | 2.837 | 22 |
| 32 | Cl 11 | −0.0033 0.0197 0.0000 | 0.83 | 3.776 | 22 |
| 33 | Cl 11 | −0.0018 −0.0061 0.0190 | 0.45 | 2.865 | 22 |
| 34 | Cl 12 | 0.0200 −0.0000 0.0000 | 0.28 | 1.445 | 22 |
| 35 | Cl 12 | −0.0033 0.0197 0.0000 | 0.67 | 3.126 | 22 |
| 36 | Cl 12 | −0.0018 −0.0061 0.0190 | 1.19 | 5.606 | 22 |
| 37 | Cl 13 | 0.0200 −0.0000 0.0000 | 0.72 | 3.817 | 22 |
| 38 | Cl 13 | −0.0033 0.0197 0.0000 | 0.29 | 1.336 | 22 |
| 39 | Cl 13 | −0.0018 −0.0061 0.0190 | 1.15 | 5.239 | 22 |
| 40 | Cl 14 | 0.0200 −0.0000 0.0000 | 0.94 | 4.564 | 22 |
| 41 | Cl 14 | −0.0033 0.0197 0.0000 | 0.47 | 2.165 | 22 |
| 42 | Cl 14 | −0.0018 −0.0061 0.0190 | 0.75 | 4.208 | 22 |
| 43 | Cl 15 | 0.0200 −0.0000 0.0000 | 0.98 | 4.144 | 22 |
| 44 | Cl 15 | −0.0033 0.0197 0.0000 | 0.70 | 3.868 | 22 |
| 45 | Cl 15 | −0.0018 −0.0061 0.0190 | 0.36 | 2.567 | 22 |
| 46 | Cl 16 | 0.0200 −0.0000 0.0000 | 1.14 | 5.560 | 22 |
| 47 | Cl 16 | −0.0033 0.0197 0.0000 | 0.39 | 2.479 | 22 |
| 48 | Cl 16 | −0.0018 −0.0061 0.0190 | 0.27 | 1.348 | 22 |
| 49 | Cl 17 | 0.0200 −0.0000 0.0000 | 0.81 | 4.019 | 22 |
| 50 | Cl 17 | −0.0033 0.0197 0.0000 | 0.77 | 3.819 | 22 |
| 51 | Cl 17 | −0.0018 −0.0061 0.0190 | 0.64 | 2.858 | 22 |
| 52 | Cl 18 | 0.0200 −0.0000 0.0000 | 0.44 | 2.296 | 22 |
| 53 | Cl 18 | −0.0033 0.0197 0.0000 | 0.41 | 2.147 | 22 |
| 54 | Cl 18 | −0.0018 −0.0061 0.0190 | 0.96 | 4.961 | 22 |
| 55 | Cl 19 | 0.0200 −0.0000 0.0000 | 0.74 | 3.832 | 22 |
| 56 | Cl 19 | −0.0033 0.0197 0.0000 | 0.98 | 4.434 | 22 |
| 57 | Cl 19 | −0.0018 −0.0061 0.0190 | 0.47 | 3.102 | 22 |
| 58 | Cl 20 | 0.0200 −0.0000 0.0000 | 0.51 | 2.447 | 22 |
| 59 | Cl 20 | −0.0033 0.0197 0.0000 | 0.92 | 4.708 | 22 |
| 60 | Cl 20 | −0.0018 −0.0061 0.0190 | 0.41 | 2.753 | 22 |
| 61 | Cl 21 | 0.0200 −0.0000 0.0000 | 0.52 | 2.575 | 22 |
| 62 | Cl 21 | −0.0033 0.0197 0.0000 | 0.50 | 2.274 | 22 |
| 63 | Cl 21 | −0.0018 −0.0061 0.0190 | 1.07 | 5.430 | 22 |
| 64 | Cl 22 | 0.0200 −0.0000 0.0000 | 0.72 | 3.548 | 22 |
| 65 | Cl 22 | −0.0033 0.0197 0.0000 | 0.52 | 2.848 | 22 |
| 66 | Cl 22 | −0.0018 −0.0061 0.0190 | 0.89 | 4.156 | 22 |
| 67 | Cl 23 | 0.0200 −0.0000 0.0000 | 0.78 | 2.295 | 22 |
| 68 | Cl 23 | −0.0033 0.0197 0.0000 | 1.10 | 5.607 | 22 |
| 69 | Cl 23 | −0.0018 −0.0061 0.0190 | 0.16 | 1.045 | 22 |
| 70 | Cl 24 | 0.0200 −0.0000 0.0000 | 0.71 | 3.621 | 22 |
| 71 | Cl 24 | −0.0033 0.0197 0.0000 | 0.83 | 4.077 | 22 |
| 72 | Cl 24 | −0.0018 −0.0061 0.0190 | 0.62 | 2.968 | 22 |
| 73 | Cl 25 | 0.0200 −0.0000 0.0000 | 0.71 | 2.847 | 22 |
| 74 | Cl 25 | −0.0033 0.0197 0.0000 | 0.72 | 3.674 | 22 |
| 75 | Cl 25 | −0.0018 −0.0061 0.0190 | 0.57 | 3.258 | 22 |
| 76 | Cl 26 | 0.0200 −0.0000 0.0000 | 0.31 | 1.474 | 22 |
| 77 | Cl 26 | −0.0033 0.0197 0.0000 | 0.63 | 3.174 | 22 |
| 78 | Cl 26 | −0.0018 −0.0061 0.0190 | 1.15 | 5.659 | 22 |
| 79 | Cl 27 | 0.0200 −0.0000 0.0000 | 0.78 | 4.032 | 22 |
| 80 | Cl 27 | −0.0033 0.0197 0.0000 | 0.28 | 1.321 | 22 |
| 81 | Cl 27 | −0.0018 −0.0061 0.0190 | 1.15 | 4.882 | 22 |
| 82 | Cl 28 | 0.0200 −0.0000 0.0000 | 0.82 | 4.497 | 22 |
| 83 | Cl 28 | −0.0033 0.0197 0.0000 | 0.64 | 2.620 | 22 |
| 84 | Cl 28 | −0.0018 −0.0061 0.0190 | 0.83 | 4.017 | 22 |
| 85 | Cl 29 | 0.0200 −0.0000 0.0000 | 0.83 | 4.149 | 22 |
| 86 | Cl 29 | −0.0033 0.0197 0.0000 | 0.76 | 3.814 | 22 |
| 87 | Cl 29 | −0.0018 −0.0061 0.0190 | 0.51 | 2.801 | 22 |
| 88 | Cl 30 | 0.0200 −0.0000 0.0000 | 1.22 | 5.733 | 22 |
| 89 | Cl 30 | −0.0033 0.0197 0.0000 | 0.55 | 2.538 | 22 |
| 90 | Cl 30 | −0.0018 −0.0061 0.0190 | 0.27 | 1.280 | 22 |
| 91 | K 31 | 0.0200 −0.0000 0.0000 | 0.56 | 2.699 | 22 |
| 92 | K 31 | −0.0033 0.0197 0.0000 | 0.50 | 2.506 | 22 |
| 93 | K 31 | −0.0018 −0.0061 0.0190 | 0.35 | 1.747 | 22 |
| 94 | K 32 | 0.0200 −0.0000 0.0000 | 0.62 | 2.862 | 22 |
| 95 | K 32 | −0.0033 0.0197 0.0000 | 0.48 | 2.377 | 22 |
| 96 | K 32 | −0.0018 −0.0061 0.0190 | 0.35 | 1.760 | 22 |
| 97 | Ca 33 | 0.0200 −0.0000 0.0000 | 1.21 | 5.947 | 22 |
| 98 | Ca 33 | −0.0033 0.0197 0.0000 | 1.19 | 6.119 | 22 |
| 99 | Ca 33 | −0.0018 −0.0061 0.0190 | 1.24 | 6.146 | 22 |
| 100 | Ca 34 | 0.0200 −0.0000 0.0000 | 1.35 | 6.788 | 22 |
| 101 | Ca 34 | −0.0033 0.0197 0.0000 | 1.41 | 6.939 | 22 |
| 102 | Ca 34 | −0.0018 −0.0061 0.0190 | 1.21 | 6.013 | 22 |
| 103 | Ca 35 | 0.0200 −0.0000 0.0000 | 0.94 | 4.752 | 22 |
| 104 | Ca 35 | −0.0033 0.0197 0.0000 | 0.90 | 4.573 | 22 |
| 105 | Ca 35 | −0.0018 −0.0061 0.0190 | 0.62 | 3.177 | 22 |
| 106 | Ca 36 | 0.0200 −0.0000 0.0000 | 1.03 | 5.493 | 22 |
| 107 | Ca 36 | −0.0033 0.0197 0.0000 | 1.14 | 5.834 | 22 |
| 108 | Ca 36 | −0.0018 −0.0061 0.0190 | 1.14 | 5.246 | 22 |
| 109 | Ca 37 | 0.0200 −0.0000 0.0000 | 1.17 | 5.975 | 22 |
| 110 | Ca 37 | −0.0033 0.0197 0.0000 | 1.19 | 5.998 | 22 |
| 111 | Ca 37 | −0.0018 −0.0061 0.0190 | 1.13 | 5.869 | 22 |
| 112 | Ca 38 | 0.0200 −0.0000 0.0000 | 1.24 | 5.954 | 22 |
| 113 | Ca 38 | −0.0033 0.0197 0.0000 | 1.25 | 6.105 | 22 |
| 114 | Ca 38 | −0.0018 −0.0061 0.0190 | 1.19 | 6.085 | 22 |
| 115 | Ca 39 | 0.0200 −0.0000 0.0000 | 1.30 | 6.556 | 22 |
| 116 | Ca 39 | −0.0033 0.0197 0.0000 | 1.42 | 7.151 | 22 |
| 117 | Ca 39 | −0.0018 −0.0061 0.0190 | 1.20 | 5.909 | 22 |
| 118 | Ca 40 | 0.0200 −0.0000 0.0000 | 0.87 | 4.435 | 22 |
| 119 | Ca 40 | −0.0033 0.0197 0.0000 | 0.88 | 4.347 | 22 |
| 120 | Ca 40 | −0.0018 −0.0061 0.0190 | 0.62 | 3.328 | 22 |
| 121 | Ca 41 | 0.0200 −0.0000 0.0000 | 1.11 | 5.662 | 22 |
| 122 | Ca 41 | −0.0033 0.0197 0.0000 | 1.15 | 5.721 | 22 |
| 123 | Ca 41 | −0.0018 −0.0061 0.0190 | 1.20 | 5.840 | 22 |
| 124 | Ca 42 | 0.0200 −0.0000 0.0000 | 1.17 | 5.951 | 22 |
| 125 | Ca 42 | −0.0033 0.0197 0.0000 | 1.14 | 5.764 | 22 |
| 126 | Ca 42 | −0.0018 −0.0061 0.0190 | 1.01 | 5.360 | 22 |
| 127 | Ag 43 | 0.0200 −0.0000 0.0000 | 0.25 | 1.881 | 22 |
| 128 | Ag 43 | −0.0033 0.0197 0.0000 | 0.27 | 1.568 | 22 |
| 129 | Ag 43 | −0.0018 −0.0061 0.0190 | 0.58 | 4.206 | 22 |
| 130 | Ag 44 | 0.0200 −0.0000 0.0000 | 0.42 | 2.441 | 22 |
| 131 | Ag 44 | −0.0033 0.0197 0.0000 | 0.22 | 1.347 | 22 |
| 132 | Ag 44 | −0.0018 −0.0061 0.0190 | 0.79 | 3.431 | 22 |
| 133 | Ag 45 | 0.0200 −0.0000 0.0000 | 0.33 | 1.832 | 22 |
| 134 | Ag 45 | −0.0033 0.0197 0.0000 | 0.30 | 1.915 | 22 |
| 135 | Ag 45 | −0.0018 −0.0061 0.0190 | 0.72 | 2.816 | 22 |
| 136 | Hg 46 | 0.0200 −0.0000 0.0000 | −0.32 | 1.607 | 22 |
| 137 | Hg 46 | −0.0033 0.0197 0.0000 | 0.33 | 2.244 | 22 |
| 138 | Hg 46 | −0.0018 −0.0061 0.0190 | 0.35 | 1.013 | 22 |
| 139 | Na 1 | −0.0200 0.0000 −0.0000 | 0.45 | 2.108 | 22 |
| 140 | Na 1 | 0.0033 −0.0197 −0.0000 | 0.43 | 1.938 | 22 |
| 141 | Na 1 | 0.0018 0.0061 −0.0190 | 0.72 | 3.428 | 22 |
| 142 | Na 2 | −0.0200 0.0000 −0.0000 | 0.21 | 1.433 | 22 |
| 143 | Na 2 | 0.0033 −0.0197 −0.0000 | 0.36 | 1.287 | 22 |
| 144 | Na 2 | 0.0018 0.0061 −0.0190 | 0.01 | 0.549 | 22 |
| 145 | Cl 3 | −0.0200 0.0000 −0.0000 | 0.83 | 4.116 | 22 |
| 146 | Cl 3 | 0.0033 −0.0197 −0.0000 | 0.77 | 4.033 | 22 |
| 147 | Cl 3 | 0.0018 0.0061 −0.0190 | 0.53 | 2.826 | 22 |
| 148 | Cl 4 | −0.0200 0.0000 −0.0000 | −0.05 | 2.056 | 22 |
| 149 | Cl 4 | 0.0033 −0.0197 −0.0000 | 0.52 | 1.771 | 22 |
| 150 | Cl 4 | 0.0018 0.0061 −0.0190 | 0.91 | 4.863 | 22 |
| 151 | Cl 5 | −0.0200 0.0000 −0.0000 | 0.71 | 3.599 | 22 |
| 152 | Cl 5 | 0.0033 −0.0197 −0.0000 | 0.90 | 4.152 | 22 |
| 153 | Cl 5 | 0.0018 0.0061 −0.0190 | 0.60 | 3.060 | 22 |
| 154 | Cl 6 | −0.0200 0.0000 −0.0000 | 0.52 | 2.452 | 22 |
| 155 | Cl 6 | 0.0033 −0.0197 −0.0000 | 0.95 | 4.255 | 22 |
| 156 | Cl 6 | 0.0018 0.0061 −0.0190 | 0.44 | 2.902 | 22 |
| 157 | Cl 7 | −0.0200 0.0000 −0.0000 | 0.59 | 2.207 | 22 |
| 158 | Cl 7 | 0.0033 −0.0197 −0.0000 | 0.23 | 2.136 | 22 |
| 159 | Cl 7 | 0.0018 0.0061 −0.0190 | 1.17 | 5.468 | 22 |
| 160 | Cl 8 | −0.0200 0.0000 −0.0000 | 0.82 | 3.896 | 22 |
| 161 | Cl 8 | 0.0033 −0.0197 −0.0000 | 0.53 | 3.099 | 22 |
| 162 | Cl 8 | 0.0018 0.0061 −0.0190 | 0.77 | 4.016 | 22 |
| 163 | Cl 9 | −0.0200 0.0000 −0.0000 | 0.42 | 2.071 | 22 |
| 164 | Cl 9 | 0.0033 −0.0197 −0.0000 | 1.17 | 5.818 | 22 |
| 165 | Cl 9 | 0.0018 0.0061 −0.0190 | 0.24 | 1.117 | 22 |
| 166 | Cl 10 | −0.0200 0.0000 −0.0000 | 0.73 | 3.777 | 22 |
| 167 | Cl 10 | 0.0033 −0.0197 −0.0000 | 0.81 | 4.283 | 22 |
| 168 | Cl 10 | 0.0018 0.0061 −0.0190 | 0.59 | 3.109 | 22 |
| 169 | Cl 11 | −0.0200 0.0000 −0.0000 | 0.50 | 2.853 | 22 |
| 170 | Cl 11 | 0.0033 −0.0197 −0.0000 | 0.73 | 3.999 | 22 |
| 171 | Cl 11 | 0.0018 0.0061 −0.0190 | 0.72 | 2.955 | 22 |
| 172 | Cl 12 | −0.0200 0.0000 −0.0000 | 0.30 | 1.475 | 22 |
| 173 | Cl 12 | 0.0033 −0.0197 −0.0000 | 0.62 | 3.333 | 22 |
| 174 | Cl 12 | 0.0018 0.0061 −0.0190 | 1.08 | 5.762 | 22 |
| 175 | Cl 13 | −0.0200 0.0000 −0.0000 | 0.85 | 4.032 | 22 |
| 176 | Cl 13 | 0.0033 −0.0197 −0.0000 | 0.25 | 1.374 | 22 |
| 177 | Cl 13 | 0.0018 0.0061 −0.0190 | 0.97 | 5.361 | 22 |
| 178 | Cl 14 | −0.0200 0.0000 −0.0000 | 0.85 | 4.389 | 22 |
| 179 | Cl 14 | 0.0033 −0.0197 −0.0000 | 0.39 | 2.114 | 22 |
| 180 | Cl 14 | 0.0018 0.0061 −0.0190 | 0.90 | 4.029 | 22 |
| 181 | Cl 15 | −0.0200 0.0000 −0.0000 | 0.63 | 3.889 | 22 |
| 182 | Cl 15 | 0.0033 −0.0197 −0.0000 | 0.81 | 3.688 | 22 |
| 183 | Cl 15 | 0.0018 0.0061 −0.0190 | 0.66 | 2.551 | 22 |
| 184 | Cl 16 | −0.0200 0.0000 −0.0000 | 1.08 | 5.580 | 22 |
| 185 | Cl 16 | 0.0033 −0.0197 −0.0000 | 0.60 | 2.480 | 22 |
| 186 | Cl 16 | 0.0018 0.0061 −0.0190 | 0.28 | 1.367 | 22 |
| 187 | Cl 17 | −0.0200 0.0000 −0.0000 | 0.82 | 4.134 | 22 |
| 188 | Cl 17 | 0.0033 −0.0197 −0.0000 | 0.80 | 4.047 | 22 |
| 189 | Cl 17 | 0.0018 0.0061 −0.0190 | 0.50 | 2.864 | 22 |
| 190 | Cl 18 | −0.0200 0.0000 −0.0000 | 0.46 | 2.186 | 22 |
| 191 | Cl 18 | 0.0033 −0.0197 −0.0000 | 0.43 | 2.058 | 22 |
| 192 | Cl 18 | 0.0018 0.0061 −0.0190 | 1.01 | 4.893 | 22 |
| 193 | Cl 19 | −0.0200 0.0000 −0.0000 | 0.76 | 3.665 | 22 |
| 194 | Cl 19 | 0.0033 −0.0197 −0.0000 | 0.75 | 4.207 | 22 |
| 195 | Cl 19 | 0.0018 0.0061 −0.0190 | 0.78 | 3.142 | 22 |
| 196 | Cl 20 | −0.0200 0.0000 −0.0000 | 0.45 | 2.344 | 22 |
| 197 | Cl 20 | 0.0033 −0.0197 −0.0000 | 0.91 | 4.485 | 22 |
| 198 | Cl 20 | 0.0018 0.0061 −0.0190 | 0.66 | 2.642 | 22 |
| 199 | Cl 21 | −0.0200 0.0000 −0.0000 | 0.48 | 2.442 | 22 |
| 200 | Cl 21 | 0.0033 −0.0197 −0.0000 | 0.39 | 2.151 | 22 |
| 201 | Cl 21 | 0.0018 0.0061 −0.0190 | 1.07 | 5.301 | 22 |
| 202 | Cl 22 | −0.0200 0.0000 −0.0000 | 0.74 | 3.742 | 22 |
| 203 | Cl 22 | 0.0033 −0.0197 −0.0000 | 0.62 | 2.879 | 22 |
| 204 | Cl 22 | 0.0018 0.0061 −0.0190 | 0.81 | 4.329 | 22 |
| 205 | Cl 23 | −0.0200 0.0000 −0.0000 | 0.15 | 2.369 | 22 |
| 206 | Cl 23 | 0.0033 −0.0197 −0.0000 | 1.13 | 5.596 | 22 |
| 207 | Cl 23 | 0.0018 0.0061 −0.0190 | 0.26 | 1.037 | 22 |
| 208 | Cl 24 | −0.0200 0.0000 −0.0000 | 0.79 | 3.866 | 22 |
| 209 | Cl 24 | 0.0033 −0.0197 −0.0000 | 0.82 | 4.187 | 22 |
| 210 | Cl 24 | 0.0018 0.0061 −0.0190 | 0.58 | 3.027 | 22 |
| 211 | Cl 25 | −0.0200 0.0000 −0.0000 | 0.44 | 2.895 | 22 |
| 212 | Cl 25 | 0.0033 −0.0197 −0.0000 | 0.79 | 3.890 | 22 |
| 213 | Cl 25 | 0.0018 0.0061 −0.0190 | 0.76 | 3.383 | 22 |
| 214 | Cl 26 | −0.0200 0.0000 −0.0000 | 0.28 | 1.489 | 22 |
| 215 | Cl 26 | 0.0033 −0.0197 −0.0000 | 0.68 | 3.388 | 22 |
| 216 | Cl 26 | 0.0018 0.0061 −0.0190 | 1.14 | 5.781 | 22 |
| 217 | Cl 27 | −0.0200 0.0000 −0.0000 | 0.88 | 4.279 | 22 |
| 218 | Cl 27 | 0.0033 −0.0197 −0.0000 | 0.25 | 1.358 | 22 |
| 219 | Cl 27 | 0.0018 0.0061 −0.0190 | 0.80 | 4.922 | 22 |
| 220 | Cl 28 | −0.0200 0.0000 −0.0000 | 0.95 | 4.332 | 22 |
| 221 | Cl 28 | 0.0033 −0.0197 −0.0000 | 0.38 | 2.537 | 22 |
| 222 | Cl 28 | 0.0018 0.0061 −0.0190 | 0.73 | 3.818 | 22 |
| 223 | Cl 29 | −0.0200 0.0000 −0.0000 | 0.79 | 3.942 | 22 |
| 224 | Cl 29 | 0.0033 −0.0197 −0.0000 | 0.73 | 3.642 | 22 |
| 225 | Cl 29 | 0.0018 0.0061 −0.0190 | 0.60 | 2.776 | 22 |
| 226 | Cl 30 | −0.0200 0.0000 −0.0000 | 1.07 | 5.744 | 22 |
| 227 | Cl 30 | 0.0033 −0.0197 −0.0000 | 0.47 | 2.569 | 22 |
| 228 | Cl 30 | 0.0018 0.0061 −0.0190 | 0.24 | 1.312 | 22 |
| 229 | K 31 | −0.0200 0.0000 −0.0000 | 0.53 | 2.749 | 22 |
| 230 | K 31 | 0.0033 −0.0197 −0.0000 | 0.51 | 2.537 | 22 |
| 231 | K 31 | 0.0018 0.0061 −0.0190 | 0.36 | 1.779 | 22 |
| 232 | K 32 | −0.0200 0.0000 −0.0000 | 0.54 | 2.915 | 22 |
| 233 | K 32 | 0.0033 −0.0197 −0.0000 | 0.48 | 2.390 | 22 |
| 234 | K 32 | 0.0018 0.0061 −0.0190 | 0.37 | 1.787 | 22 |
| 235 | Ca 33 | −0.0200 0.0000 −0.0000 | 1.16 | 5.917 | 22 |
| 236 | Ca 33 | 0.0033 −0.0197 −0.0000 | 1.26 | 6.121 | 22 |
| 237 | Ca 33 | 0.0018 0.0061 −0.0190 | 1.20 | 6.079 | 22 |
| 238 | Ca 34 | −0.0200 0.0000 −0.0000 | 1.37 | 6.820 | 22 |
| 239 | Ca 34 | 0.0033 −0.0197 −0.0000 | 1.36 | 6.938 | 22 |
| 240 | Ca 34 | 0.0018 0.0061 −0.0190 | 1.19 | 6.007 | 24 |
| 241 | Ca 35 | −0.0200 0.0000 −0.0000 | 0.93 | 4.604 | 22 |
| 242 | Ca 35 | 0.0033 −0.0197 −0.0000 | 0.91 | 4.490 | 22 |
| 243 | Ca 35 | 0.0018 0.0061 −0.0190 | 0.63 | 3.073 | 22 |
| 244 | Ca 36 | −0.0200 0.0000 −0.0000 | 1.16 | 5.480 | 22 |
| 245 | Ca 36 | 0.0033 −0.0197 −0.0000 | 1.19 | 5.832 | 22 |
| 246 | Ca 36 | 0.0018 0.0061 −0.0190 | 0.95 | 5.208 | 22 |
| 247 | Ca 37 | −0.0200 0.0000 −0.0000 | 1.22 | 5.972 | 22 |
| 248 | Ca 37 | 0.0033 −0.0197 −0.0000 | 1.22 | 6.046 | 22 |
| 249 | Ca 37 | 0.0018 0.0061 −0.0190 | 1.23 | 5.949 | 22 |
| 250 | Ca 38 | −0.0200 0.0000 −0.0000 | 1.15 | 5.945 | 22 |
| 251 | Ca 38 | 0.0033 −0.0197 −0.0000 | 1.20 | 6.134 | 22 |
| 252 | Ca 38 | 0.0018 0.0061 −0.0190 | 1.24 | 6.030 | 22 |
| 253 | Ca 39 | −0.0200 0.0000 −0.0000 | 1.33 | 6.586 | 22 |
| 254 | Ca 39 | 0.0033 −0.0197 −0.0000 | 1.43 | 7.171 | 22 |
| 255 | Ca 39 | 0.0018 0.0061 −0.0190 | 1.16 | 5.902 | 22 |
| 256 | Ca 40 | −0.0200 0.0000 −0.0000 | 0.87 | 4.323 | 22 |
| 257 | Ca 40 | 0.0033 −0.0197 −0.0000 | 0.84 | 4.272 | 22 |
| 258 | Ca 40 | 0.0018 0.0061 −0.0190 | 0.69 | 3.224 | 22 |
| 259 | Ca 41 | −0.0200 0.0000 −0.0000 | 1.14 | 5.625 | 22 |
| 260 | Ca 41 | 0.0033 −0.0197 −0.0000 | 1.14 | 5.708 | 22 |
| 261 | Ca 41 | 0.0018 0.0061 −0.0190 | 1.13 | 5.785 | 22 |
| 262 | Ca 42 | −0.0200 0.0000 −0.0000 | 1.21 | 5.960 | 22 |
| 263 | Ca 42 | 0.0033 −0.0197 −0.0000 | 1.17 | 5.823 | 22 |
| 264 | Ca 42 | 0.0018 0.0061 −0.0190 | 1.15 | 5.465 | 22 |
| 265 | Ag 43 | −0.0200 0.0000 −0.0000 | 0.49 | 1.820 | 22 |
| 266 | Ag 43 | 0.0033 −0.0197 −0.0000 | 0.35 | 1.525 | 22 |
| 267 | Ag 43 | 0.0018 0.0061 −0.0190 | 1.11 | 4.210 | 22 |
| 268 | Ag 44 | −0.0200 0.0000 −0.0000 | 0.56 | 2.494 | 24 |
| 269 | Ag 44 | 0.0033 −0.0197 −0.0000 | 0.32 | 1.345 | 22 |
| 270 | Ag 44 | 0.0018 0.0061 −0.0190 | 0.58 | 3.450 | 24 |
| 271 | Ag 45 | −0.0200 0.0000 −0.0000 | 0.41 | 1.883 | 22 |
| 272 | Ag 45 | 0.0033 −0.0197 −0.0000 | 0.47 | 1.938 | 22 |
| 273 | Ag 45 | 0.0018 0.0061 −0.0190 | 0.42 | 2.849 | 22 |
| 274 | Hg 46 | −0.0200 0.0000 −0.0000 | 0.98 | 1.670 | 22 |
| 275 | Hg 46 | 0.0033 −0.0197 −0.0000 | 0.58 | 2.310 | 22 |
| 276 | Hg 46 | 0.0018 0.0061 −0.0190 | 0.07 | 1.051 | 22 |

## The run that the report quotes

```
DAV:  16    -0.510532271704E+03    0.72170E-03   -0.34583E-03 12504   0.209E-01    0.130E-01
DAV:  17    -0.510532123244E+03    0.14846E-03   -0.18810E-03 13608   0.193E-01    0.873E-02
DAV:  18    -0.510531967136E+03    0.15611E-03   -0.22321E-04 13128   0.683E-02    0.609E-02
DAV:  19    -0.510531875612E+03    0.91524E-04   -0.20360E-04 11656   0.620E-02    0.277E-02
DAV:  20    -0.510531860244E+03    0.15368E-04   -0.21617E-04 12312   0.465E-02    0.244E-02
DAV:  21    -0.510531869708E+03   -0.94635E-05   -0.91005E-05 10648   0.299E-02    0.235E-02
DAV:  22    -0.510531869561E+03    0.14673E-06   -0.83561E-06  9808   0.107E-02
   1 F= -.51053187E+03 E0= -.51053187E+03  d E =-.448725E-31  mag=     0.9992
```

```
  FREE ENERGIE OF THE ION-ELECTRON SYSTEM (eV)
  ---------------------------------------------------
  free  energy   TOTEN  =      -510.53186956 eV

  energy  without entropy=     -510.53186956  energy(sigma->0) =     -510.53186956
 POSITION                                       TOTAL-FORCE (eV/Angst)
 -----------------------------------------------------------------------------------
      5.44133     -1.20085      4.50243         0.002042      0.001943      0.003152
      2.68147     -3.66596     11.42216         0.002689      0.005496     -0.001822
      2.53333      4.08948      8.58617         0.002125      0.001019     -0.000884
      4.21547      5.69321      0.27755        -0.022112      0.005198     -0.004982
      2.49058     -1.24016      9.63890         0.000175      0.002807      0.000928
      0.80244      5.41078      2.13355         0.000504      0.005679     -0.007529
      6.84239      2.93365      0.12044         0.006202     -0.005226      0.003153
     -0.19380      7.39640      5.08389         0.002265     -0.005688     -0.001822
      2.72524     -1.04118      3.55848        -0.000996     -0.000868     -0.000629
     -0.37156      7.21160      8.55312         0.007735     -0.012238     -0.001571
      6.13378      9.98201      5.09942        -0.001158     -0.005915      0.002777
      5.03444      6.51995      6.73465        -0.002664     -0.009642     -0.007378
     -1.09122      3.72162      6.63251         0.001043      0.000954     -0.000005
      3.56533      2.24323      1.87548        -0.001335     -0.001184      0.002985
     -0.20743      1.89226      9.83104        -0.009857      0.006408      0.007528
      3.47194      7.87440      3.30334        -0.001479      0.002309      0.000015
     -0.86239     -1.71952      8.56122        -0.001367     -0.047163      0.007735
      0.98583     -0.06725      0.24122        -0.002791     -0.006479     -0.004596
      5.87901      4.63229      9.59745         0.002512     -0.051812      0.014321
      6.11257     -0.38997      1.99830        -0.000107      0.000408      0.003129
      1.52118      8.92438      0.12446        -0.002268     -0.004288     -0.004022
      5.15722      1.53738      5.08814        -0.000217      0.005250      0.000065
      6.06672      4.81276      3.48270        -0.015879     -0.000803      0.000138
      4.98372      1.35357      8.53352         0.001459      0.005005     -0.000014
      2.76463      4.13273      5.12519        -0.006792      0.001190      0.005265
      1.63267      0.67634      6.71081        -0.000133      0.001696      0.000531
      2.25634      9.50958      6.66884        -0.001583     -0.003034     -0.006080
      6.95953      8.22747      1.94373         0.003810     -0.006892     -0.006867
      3.14355      7.71252      9.87311         0.012020     -0.009361      0.000705
      0.06251      1.99934      3.28527        -0.004016     -0.002017     -0.002127
      1.12605      3.00218      0.15977        -0.002448     -0.004259     -0.005544
      4.53800      8.77012      0.15592        -0.006385      0.000857      0.002972
      5.92560      7.38393      4.34517        -0.000202      0.004275     -0.001849
      2.36138      1.46235      9.22312        -0.000720     -0.007144     -0.001272
      1.53462     -2.08254      6.93944        -0.009480      0.003741      0.007786
     -0.15384      4.49649      9.03470         0.017738     -0.003511     -0.004261
      6.18564      2.21485      2.63606         0.001800     -0.000282     -0.000764
      2.51729      1.55278      4.31313        -0.003472     -0.003736      0.000058
      5.74954      7.31361      9.27871        -0.026522      0.141306      0.000698
      4.93029      3.75814      6.97598        -0.003724     -0.008627     -0.007204
      5.19532     -1.36573      8.99732         0.017720     -0.012611     -0.000832
      0.85156      8.07804      2.60543         0.000832      0.001529      0.004074
      0.08369      4.64002      4.55085         0.006832      0.003349      0.014700
      3.41531      5.03130      2.69276         0.003141      0.002447     -0.005244
      0.00461     -0.73018      2.60250         0.002385      0.004593     -0.007461
      7.08410      5.79690      0.14652         0.032678      0.005320      0.002047
 -----------------------------------------------------------------------------------
    total drift:                                0.000529      0.009187      0.000867
```

## Frequencies at the wave vectors that the supercell holds, in THz

Further known sources of error: the phonons' missing dipole–dipole term.
